# Thermal conductivity of the lattice: Ca2Sn5I2O6, polymorph S5

The nominal charges in Ca2Sn5I2O6 are Ca +2, Sn +2, I -1 and O -2.

Thermal conductivity of the lattice of polymorph S5, from three-phonon and isotope scattering in the learned potential (phono3py, relaxation times, with the terms between branches)
| T (K) | Mean over directions (W/(m K)) | Share from coherence between branches |
| --- | --- | --- |
| 100 | 2.97 | 1% |
| 200 | 1.56 | 8% |
| 300 | 1.15 | 15% |
| 600 | 0.761 | 34% |
| 900 | 0.633 | 47% |

At 300 K, in W/(m K)
| Mean | Error bar | Along a | Along b | Along c | Mean with 30 nm grains |
| --- | --- | --- | --- | --- | --- |
| 1.2 | ±0.3 | 1.82 | 0.799 | 0.983 | 0.808 |

Sources of the error bar of S5, added in quadrature
| Source | Arithmetic | Change (W/(m K)) |
| --- | --- | --- |
| Mesh, carried on to an endless one | (1.155 − 1.053)/(∛(490/175) − 1) | 0.249 |
| Range of the constants | 1.256 − 1.053 | 0.203 |

Diffusivity κ/C and effusivity √(κC) of S5, from the mean conductivity and the harmonic heat capacity
| T (K) | κ (W/(m K)) | C (MJ/(m³ K)) | Diffusivity (mm²/s) | Effusivity (W √s/(m² K)) |
| --- | --- | --- | --- | --- |
| 100 | 2.97 | 1.03 | 2.88 | 1750 |
| 300 | 1.15 | 1.70 | 0.679 | 1400 |
| 600 | 0.761 | 1.88 | 0.405 | 1200 |

The modes of S5 at 300 K, with medians weighted by the heat carried as particles
| Median frequency (THz) | Speed (km/s) | Lifetime (ps) | Mean free path (nm) |
| --- | --- | --- | --- |
| 1.0 | 1.81 | 9.4 | 17 |

Anharmonicity of S5
| T (K) | Width ÷ frequency, capped at 100%, mean by heat capacity | Heat capacity in overdamped modes | Anharmonic share of the rms force |
| --- | --- | --- | --- |
| 100 | 0.8% | 0.0% | 20% |
| 300 | 2.9% | 0.0% | 27% |
| 600 | 5.9% | 0.0% | 36% |

Limits and warnings
The bar is the mean's alone, and covers the mesh and the range of the third-order constants, but those constants weren't tested against DFT for S5. It doesn't cover the harmonic supercell's size, four-phonon scattering, the shift of frequencies with temperature or defects, which may matter more.
In S5 a shorter range for the third-order constants changes the value by 19%, so it isn't converged in that range.
No separate long-range electric term is added to the phonons, so the splitting of longitudinal from transverse optical modes is missing at Γ and rough near it.
The values are for a perfect crystal, and assume that the phase survives at each temperature.

Wall time and hardware
The test of anharmonicity, the third-order constants and phono3py's three runs, in the learned potential, for S5 (15 atoms in the cell): 505 s on one H100 and 20 CPU cores, both shared with up to five other calculations.


